# Phonons of MgTe2I10 in DFT: Mg3TeI10

Calculated with VASP (r²SCAN+rVV10) and phonopy.

## The displacements

| Run | Atom | Displacement (Å) | Energy above the undisplaced cell (meV) | Restoring force over displacement (eV/Å²) | Electronic steps |
| --- | --- | --- | --- | --- | --- |
| 1 | Mg 1 | −0.0135 0.0148 −0.0001 | 0.80 | 3.975 | 14 |
| 2 | Mg 1 | −0.0066 −0.0100 −0.0160 | 0.60 | 2.999 | 14 |
| 3 | Mg 1 | −0.0050 −0.0147 0.0127 | 0.59 | 2.943 | 14 |
| 4 | Te 4 | −0.0135 0.0148 −0.0001 | 1.45 | 7.174 | 14 |
| 5 | Te 4 | −0.0066 −0.0100 −0.0160 | 1.60 | 7.662 | 17 |
| 6 | Te 4 | −0.0050 −0.0147 0.0127 | 2.15 | 8.598 | 14 |
| 7 | I 10 | −0.0135 0.0148 −0.0001 | 0.60 | 4.159 | 14 |
| 8 | I 10 | −0.0066 −0.0100 −0.0160 | 0.24 | 1.942 | 14 |
| 9 | I 10 | −0.0050 −0.0147 0.0127 | 0.61 | 2.728 | 14 |
| 10 | I 16 | −0.0135 0.0148 −0.0001 | 0.08 | 1.327 | 14 |
| 11 | I 16 | −0.0066 −0.0100 −0.0160 | 0.35 | 2.661 | 14 |
| 12 | I 16 | −0.0050 −0.0147 0.0127 | 1.61 | 5.189 | 14 |
| 13 | I 22 | −0.0135 0.0148 −0.0001 | 0.64 | 4.444 | 14 |
| 14 | I 22 | −0.0066 −0.0100 −0.0160 | 0.47 | 2.530 | 14 |
| 15 | I 22 | −0.0050 −0.0147 0.0127 | 0.45 | 2.374 | 14 |
| 16 | I 28 | −0.0135 0.0148 −0.0001 | 1.01 | 3.469 | 14 |
| 17 | I 28 | −0.0066 −0.0100 −0.0160 | 0.13 | 2.596 | 14 |
| 18 | I 28 | −0.0050 −0.0147 0.0127 | 0.17 | 3.072 | 14 |
| 19 | I 34 | −0.0135 0.0148 −0.0001 | 0.22 | 1.995 | 14 |
| 20 | I 34 | −0.0066 −0.0100 −0.0160 | 0.85 | 4.680 | 14 |
| 21 | I 34 | −0.0050 −0.0147 0.0127 | 0.70 | 3.364 | 14 |
| 22 | Te 4 | 0.0135 −0.0148 0.0001 | 1.43 | 7.228 | 14 |
| 23 | Te 4 | 0.0066 0.0100 0.0160 | 1.57 | 7.960 | 14 |
| 24 | Te 4 | 0.0050 0.0147 −0.0127 | 1.27 | 8.469 | 14 |
| 25 | I 10 | 0.0135 −0.0148 0.0001 | 1.02 | 3.941 | 14 |
| 26 | I 10 | 0.0066 0.0100 0.0160 | 0.53 | 1.935 | 14 |
| 27 | I 10 | 0.0050 0.0147 −0.0127 | 0.50 | 2.803 | 14 |
| 28 | I 16 | 0.0135 −0.0148 0.0001 | 0.46 | 1.339 | 14 |
| 29 | I 16 | 0.0066 0.0100 0.0160 | 0.72 | 2.702 | 14 |
| 30 | I 16 | 0.0050 0.0147 −0.0127 | 0.41 | 4.911 | 14 |
| 31 | I 22 | 0.0135 −0.0148 0.0001 | 1.10 | 4.247 | 14 |
| 32 | I 22 | 0.0066 0.0100 0.0160 | 0.56 | 2.600 | 14 |
| 33 | I 22 | 0.0050 0.0147 −0.0127 | 0.50 | 2.396 | 14 |
| 34 | I 28 | 0.0135 −0.0148 0.0001 | 0.35 | 3.325 | 14 |
| 35 | I 28 | 0.0066 0.0100 0.0160 | 0.92 | 2.639 | 14 |
| 36 | I 28 | 0.0050 0.0147 −0.0127 | 1.07 | 3.140 | 14 |
| 37 | I 34 | 0.0135 −0.0148 0.0001 | 0.58 | 2.004 | 14 |
| 38 | I 34 | 0.0066 0.0100 0.0160 | 1.07 | 4.892 | 14 |
| 39 | I 34 | 0.0050 0.0147 −0.0127 | 0.67 | 3.461 | 14 |
| 40 | Mg 1 | 0.0135 −0.0148 0.0001 | 0.80 | 3.975 | 14 |
| 41 | Mg 1 | 0.0066 0.0100 0.0160 | 0.60 | 3.000 | 14 |
| 42 | Mg 1 | 0.0050 0.0147 −0.0127 | 0.59 | 2.943 | 14 |

## The run that the report quotes

```
DAV:   8    -0.908561127172E+03    0.72472E-03   -0.19583E-03  3040   0.102E-01    0.794E-01
DAV:   9    -0.908561225723E+03   -0.98552E-04   -0.79396E-04  2904   0.498E-02    0.450E-01
DAV:  10    -0.908561246553E+03   -0.20829E-04   -0.40930E-05  2912   0.150E-02    0.389E-01
DAV:  11    -0.908561263159E+03   -0.16606E-04   -0.58916E-05  2896   0.168E-02    0.216E-01
DAV:  12    -0.908561232576E+03    0.30583E-04   -0.30901E-05  2824   0.129E-02    0.116E-01
DAV:  13    -0.908561219573E+03    0.13004E-04   -0.17176E-05  2952   0.781E-03    0.702E-02
DAV:  14    -0.908561218518E+03    0.10550E-05   -0.21165E-06  1840   0.255E-03
   1 F= -.90856122E+03 E0= -.90856122E+03  d E =-.535857E-15
```

```
  FREE ENERGIE OF THE ION-ELECTRON SYSTEM (eV)
  ---------------------------------------------------
  free  energy   TOTEN  =      -908.56121852 eV

  energy  without entropy=     -908.56121852  energy(sigma->0) =     -908.56121852
 POSITION                                       TOTAL-FORCE (eV/Angst)
 -----------------------------------------------------------------------------------
     -0.00000      0.00000      0.00000         0.000784     -0.012532      0.001458
     -7.24538     -8.05297      0.07668         0.003953     -0.006176      0.010167
     -7.27966     -0.02545      0.02014         0.001690      0.001983     -0.001337
    -10.89091     -6.77705      2.09976        -0.036217     -0.111842      0.090320
     -3.61623     -6.76626      2.09227         0.017240      0.014265     -0.010964
     -7.30651     -4.33865     -6.87906         0.016936      0.013290     -0.012226
     -3.62915     -1.28671     -2.01560        -0.015682     -0.020726      0.010581
     -7.21853     -3.73977      6.97588        -0.027604     -0.034804      0.021985
    -10.90882     -1.31216     -1.99545        -0.011203     -0.011288      0.009261
     -8.47301     -8.42408      2.73786        -0.023917      0.018988     -0.021925
     -8.50729     -0.39656      2.68133        -0.013559      0.003998     -0.005536
     -4.88363     -5.97102     -6.25362        -0.013192      0.005838     -0.006461
     -6.05203      0.34566     -2.64104         0.012734     -0.002339      0.005285
     -9.64142     -2.10740      6.35044         0.012960     -0.002156      0.004079
     -6.01775     -7.68186     -2.58451         0.010867     -0.002439      0.006364
     -6.07637    -11.26982      4.55184         0.002272      0.019347     -0.023336
     -6.11066     -3.24230      4.49531         0.005809      0.018753     -0.027982
     -9.80094     -0.81469     -4.47603         0.002806      0.016823     -0.020421
     -8.44867      3.19140     -4.45502         0.030524      0.001162     -0.054937
     -4.72410     -7.26373      4.57285        -0.003841     -0.016778      0.023498
     -8.41438     -4.83613     -4.39849        -0.004578     -0.016240      0.023620
     -8.46270      5.46717     -0.95509        -0.014477      0.006196      0.000728
     -8.39413    -10.58787     -0.84202        -0.014559      0.005922     -0.000709
     -8.42842     -2.56035     -0.89856        -0.014219      0.003288      0.000367
     -6.06234    -13.54559      1.05191         0.003198      0.013890     -0.008097
     -6.09662     -5.51807      0.99538         0.013596     -0.002859     -0.002260
     -6.13091      2.50945      0.93884         0.013583     -0.004628     -0.000711
     -4.95054     -9.52143      1.02029        -0.006956     -0.030336     -0.003086
     -4.98483     -1.49391      0.96376        -0.009207     -0.029645     -0.002292
    -12.23020     -9.54688      1.04044        -0.002287     -0.011344     -0.008958
     -9.57450      1.44301     -0.92347         0.008105      0.028449      0.002689
     -2.29484      1.46846     -0.94362         0.011330      0.031826      0.004022
     -9.54022     -6.58451     -0.86694         0.015494      0.043991     -0.011803
     -4.75862     -3.72869     -2.64624        -0.010171      0.006159     -0.002333
     -8.34801     -6.18175      6.34524        -0.009105      0.010181     -0.004304
    -12.03829     -3.75414     -2.62609        -0.011459      0.001439     -0.003781
     -9.76642     -4.34973      2.74305         0.037692      0.057883      0.013318
     -2.48675     -4.32428      2.72291         0.010102     -0.004321      0.002857
     -6.17704     -1.89667     -6.24842         0.010559     -0.003220      0.002862
 -----------------------------------------------------------------------------------
    total drift:                                0.000052     -0.000057     -0.000008
```

## Frequencies at the wave vectors that the supercell holds, in THz

(0.333, 0.333, 0.333): 0.76 0.77 0.86 0.99 1.06 1.14 1.16 1.24 1.28 1.40 1.47 1.51 1.55 1.64 1.79 1.88 1.94 1.99 2.08 2.12 2.14 2.18 2.30 2.35 2.53 2.72 2.83 2.95 3.19 3.24 3.67 4.20 4.90 4.94 5.18 5.39 5.79 6.06 6.91
